# Local structure and the atoms' vibrations: VCo5F20, polymorph S5

The nominal charges in VCo5F20 are V +5, Co +3 and F -1.

Local structure and the atoms' vibrations of polymorph S5: near contacts, from the learned potential's harmonic phonons
| Pair | Contacts in the primitive cell | Mean length (Å) | Static variance (Å²) | Thermal σ² at 20 K (Å²) | At 300 K | Range of lengths (Å) | Range of σ² at 300 K |
| --- | --- | --- | --- | --- | --- | --- | --- |
| V–F from 1.69 Å | 8 | 1.709 | 0.0002 | 0.0016 | 0.0017 | 1.692 to 1.726 | 0.0016 to 0.0018 |
| V–F from 1.96 Å | 4 | 1.970 | 0.0000 | 0.0032 | 0.0052 | 1.961 to 1.979 | 0.0050 to 0.0054 |
| Co–F | 58 | 1.900 | 0.0030 | 0.0028 | 0.0043 | 1.708 to 1.993 | 0.0017 to 0.0065 |

The atoms' vibrations in S5, where β is the reduced partition function ratio for a nominal isotope one unit heavier than the element's mean mass
| Element | Kinetic energy at 300 K (meV) | Mean force constant (N/m) | 1000 ln β per mass unit at 300 K | At 600 K |
| --- | --- | --- | --- | --- |
| F | 47.68 | 148 | 17.22 | 4.63 |
| V | 54.28 | 746 | 11.54 | 3.27 |
| Co | 45.66 | 346 | 4.44 | 1.17 |

Limits and warnings
The motion is harmonic, so the peaks are symmetric. These values have no error bar of their own.
The potential has no spins, so magnetic order, its heat capacity and its coupling to the lattice are left out.
In S5 50% of the rms force at 600 K isn't harmonic, so its values at that temperature and above are rough.
No separate long-range electric term is added to the phonons, so the splitting of longitudinal from transverse optical modes is missing at Γ and rough near it.

Wall time and hardware
The phonons, the pair distributions and the neutron spectra together, in the learned potential, for S5 (52 atoms in the cell): 30 s on one H100 and 20 CPU cores, both shared with up to five other calculations.
